# More states and competing phases in DFT: K6CaPbSe4O12F2

DFT here is VASP in r²SCAN+rVV10.

KF, as DFT relaxed it:
Fm-3m; a 5.276, b 5.276, c 5.276, α 90.0, β 90.0, γ 90.0
K 4a 0.000 0.000 0.000
F 4b 0.500 0.000 0.000
K has 6 F at 2.64 Å.

The relaxation of KF on the coarser k-mesh, printed by the script:
step  energy/eV  volume/Å³  force/(eV/Å)  pressure/GPa  cycles
   1  -16.89971     37.604             0        -0.816       6
   2  -16.90194     36.857             0        -0.117      10
   3  -16.90198     36.724             0         0.025      11

VASP's OSZICAR for KF, on the final 8×8×8 k-mesh:
       N       E                     dE             d eps       ncg     rms          rms(c)
DAV:   1    -0.169021127603E+02   -0.16902E+02   -0.27722E-01  1888   0.302E+00    0.615E-01
DAV:   2    -0.169016197371E+02    0.49302E-03   -0.69546E-03  2832   0.571E-01    0.346E-01
DAV:   3    -0.169018381858E+02   -0.21845E-03   -0.18264E-04  2000   0.720E-02    0.129E-01
DAV:   4    -0.169019300031E+02   -0.91817E-04   -0.39294E-05  2688   0.338E-02    0.686E-02
DAV:   5    -0.169019486801E+02   -0.18677E-04   -0.14893E-05  2144   0.218E-02    0.126E-02
DAV:   6    -0.169019486146E+02    0.65424E-07   -0.16052E-06  2656   0.810E-03
   1 F= -.16901949E+02 E0= -.16901949E+02  d E =-.115998E-15

K2SeO4, as DFT relaxed it:
Pnma; a 7.554, b 5.905, c 10.297, α 90.0, β 90.0, γ 90.0
K 4c 0.505 0.250 0.795
K 4c 0.338 0.250 0.417
Se 4c 0.277 0.250 0.080
O 4c 0.495 0.250 0.074
O 4c 0.190 0.250 0.932
O 8d 0.794 0.978 0.843
K has 6 or 7 O at 2.60–3.07 Å; Se has 4 O at 1.64–1.66 Å.

The relaxation of K2SeO4 on the coarser k-mesh, printed by the script:
step   energy/eV  volume/Å³  force/(eV/Å)  pressure/GPa  cycles
   1  -258.65732    477.696        0.2413        -0.816       9
   2  -258.70414    468.206          0.25        -0.185      22
   3  -258.72549    459.784        0.0459        -0.022      11
   4  -258.72748    459.311        0.0344         0.012      14

VASP's OSZICAR for K2SeO4, on the final 4×3×3 k-mesh:
       N       E                     dE             d eps       ncg     rms          rms(c)
DAV:   1    -0.258837163299E+03   -0.25884E+03   -0.36826E+00  3992   0.133E+01    0.206E+00
DAV:   2    -0.258746192552E+03    0.90971E-01   -0.50624E-01  5168   0.468E+00    0.186E+00
DAV:   3    -0.258746614102E+03   -0.42155E-03   -0.59477E-02  4928   0.956E-01    0.126E+00
DAV:   4    -0.258747766865E+03   -0.11528E-02   -0.52854E-03  5032   0.407E-01    0.337E-01
DAV:   5    -0.258747334568E+03    0.43230E-03   -0.42483E-03  4784   0.243E-01    0.249E-01
DAV:   6    -0.258747470768E+03   -0.13620E-03   -0.88759E-04  5144   0.132E-01    0.103E-01
DAV:   7    -0.258747398578E+03    0.72190E-04   -0.20509E-04  4392   0.868E-02    0.273E-02
DAV:   8    -0.258747401511E+03   -0.29331E-05   -0.33862E-05  3296   0.331E-02
   1 F= -.25874740E+03 E0= -.25874740E+03  d E =-.469458E-27

K3SeO4F, as DFT relaxed it:
I4/mcm; a 7.198, b 7.198, c 11.373, α 90.0, β 90.0, γ 90.0
K 4a 0.500 0.500 0.250
K 8h 0.815 0.315 0.500
Se 4b 0.500 0.000 0.250
O 16l 0.870 0.370 0.164
F 4c 0.000 0.000 0.500
K has 8 or 10 O/F at 2.63–2.99 Å; Se has 4 O at 1.65 Å.

The relaxation of K3SeO4F on the coarser k-mesh, printed by the script:
step   energy/eV  volume/Å³  force/(eV/Å)  pressure/GPa  cycles
   1  -163.19265    304.396        0.1326        -0.744       9
   2  -163.22153    298.348        0.1443        -0.113      10
   3  -163.23109    293.627        0.0171         0.095      10
   4  -163.23145     294.21        0.0021         0.057      19
   5   -163.2308    295.747        0.0173        -0.206      12
   6  -163.23151    294.603        0.0033         0.002      13

VASP's OSZICAR for K3SeO4F, on the final 4×4×4 k-mesh:
       N       E                     dE             d eps       ncg     rms          rms(c)
DAV:   1    -0.163237339455E+03   -0.16324E+03   -0.30038E+00  2928   0.153E+01    0.160E+00
DAV:   2    -0.163229984088E+03    0.73554E-02   -0.20124E-01  3744   0.333E+00    0.133E+00
DAV:   3    -0.163230915478E+03   -0.93139E-03   -0.10761E-02  3816   0.799E-01    0.850E-01
DAV:   4    -0.163231537232E+03   -0.62175E-03   -0.28856E-03  3520   0.322E-01    0.122E-01
DAV:   5    -0.163231605384E+03   -0.68151E-04   -0.50081E-04  3632   0.192E-01    0.138E-01
DAV:   6    -0.163231641314E+03   -0.35931E-04   -0.12050E-04  3728   0.760E-02    0.514E-02
DAV:   7    -0.163231632000E+03    0.93144E-05   -0.10412E-04  3088   0.655E-02    0.153E-02
DAV:   8    -0.163231632044E+03   -0.43614E-07   -0.60337E-06  2104   0.260E-02
   1 F= -.16323163E+03 E0= -.16323163E+03  d E =-.895298E-31

K2PbSe2O8, as DFT relaxed it:
R-3m; a 5.652, b 5.652, c 20.999, α 90.0, β 90.0, γ 120.0
K 6c 0.667 0.333 0.134
Pb 3a 0.000 0.000 0.000
Se 6c 0.333 0.667 0.265
O 18h 0.015 0.507 0.238
O 6c 0.000 0.000 0.324
K has 10 O at 2.61–2.94 Å; Pb has 6 O at 2.63 Å; Se has 4 O at 1.64–1.65 Å.

The relaxation of K2PbSe2O8 on the coarser k-mesh, printed by the script:
step   energy/eV  volume/Å³  force/(eV/Å)  pressure/GPa  cycles
   1  -164.35838    198.763        0.1479        -0.776       8
   2  -164.37626    194.814        0.1562          0.16      10
   3  -164.37901    193.622        0.0079         0.031      12

VASP's OSZICAR for K2PbSe2O8, on the final 5×5×4 k-mesh:
       N       E                     dE             d eps       ncg     rms          rms(c)
DAV:   1    -0.164387072468E+03   -0.16439E+03   -0.16117E+00  5972   0.146E+01    0.109E+00
DAV:   2    -0.164378191149E+03    0.88813E-02   -0.19660E-01  7200   0.389E+00    0.857E-01
DAV:   3    -0.164378758949E+03   -0.56780E-03   -0.21040E-02  7092   0.983E-01    0.562E-01
DAV:   4    -0.164379293748E+03   -0.53480E-03   -0.32811E-03  7720   0.614E-01    0.131E-01
DAV:   5    -0.164379224696E+03    0.69052E-04   -0.69448E-04  7366   0.289E-01    0.812E-02
DAV:   6    -0.164379247607E+03   -0.22910E-04   -0.20526E-04  7720   0.949E-02    0.494E-02
DAV:   7    -0.164379252754E+03   -0.51473E-05   -0.42730E-05  6976   0.813E-02    0.159E-02
DAV:   8    -0.164379252215E+03    0.53905E-06   -0.60368E-06  4024   0.360E-02
   1 F= -.16437925E+03 E0= -.16437925E+03  d E =-.114960-121
